# Phonons of SnO2 in DFT: Na2Li3In2Cu3Ag2Sn4S2O12

Calculated with VASP (r²SCAN+rVV10) and phonopy.

## The displacements

| Run | Atom | Displacement (Å) | Energy above the undisplaced cell (meV) | Restoring force over displacement (eV/Å²) | Electronic steps |
| --- | --- | --- | --- | --- | --- |
| 1 | O 1 | 0.0000 0.0190 0.0064 | 4.86 | 14.825 | 12 |
| 2 | O 1 | 0.0179 0.0089 0.0000 | 3.09 | 6.459 | 16 |
| 3 | O 1 | −0.0089 0.0000 −0.0179 | 5.09 | 16.446 | 17 |
| 4 | O 27 | 0.0000 0.0190 0.0064 | 4.82 | 14.758 | 18 |
| 5 | O 27 | 0.0179 0.0089 0.0000 | 6.04 | 22.439 | 33 |
| 6 | O 27 | −0.0089 0.0000 −0.0179 | 4.93 | 15.660 | 19 |
| 7 | Sn 53 | 0.0000 0.0190 0.0064 | 6.43 | 23.826 | 19 |
| 8 | Sn 53 | 0.0179 0.0089 0.0000 | 5.89 | 20.468 | 20 |
| 9 | Sn 53 | −0.0089 0.0000 −0.0179 | 8.04 | 31.216 | 12 |
| 10 | Sn 66 | 0.0000 0.0190 0.0064 | 6.54 | 23.692 | 11 |
| 11 | Sn 66 | 0.0179 0.0089 0.0000 | 6.73 | 24.725 | 11 |
| 12 | Sn 66 | −0.0089 0.0000 −0.0179 | 7.93 | 31.370 | 14 |
| 13 | O 1 | 0.0000 −0.0190 −0.0064 | 4.69 | 14.806 | 11 |
| 14 | O 1 | −0.0179 −0.0089 0.0000 | 3.12 | 6.449 | 18 |
| 15 | O 1 | 0.0089 0.0000 0.0179 | 4.93 | 15.643 | 12 |
| 16 | O 27 | 0.0000 −0.0190 −0.0064 | 4.68 | 14.798 | 20 |
| 17 | O 27 | −0.0179 −0.0089 0.0000 | 6.30 | 23.097 | 17 |
| 18 | O 27 | 0.0089 0.0000 0.0179 | 5.11 | 16.452 | 11 |
| 19 | Sn 53 | 0.0000 −0.0190 −0.0064 | 6.53 | 23.720 | 21 |
| 20 | Sn 53 | −0.0179 −0.0089 0.0000 | 5.85 | 20.480 | 17 |
| 21 | Sn 53 | 0.0089 0.0000 0.0179 | 8.05 | 31.278 | 28 |
| 22 | Sn 66 | 0.0000 −0.0190 −0.0064 | 6.54 | 23.698 | 5 |
| 23 | Sn 66 | −0.0179 −0.0089 0.0000 | 6.76 | 24.719 | 16 |
| 24 | Sn 66 | 0.0089 0.0000 0.0179 | 8.06 | 31.322 | 12 |

## The run that the report quotes

```
DAV:   8    -0.108341467880E+04    0.18235E-02   -0.41183E-03 12056   0.110E+00    0.227E+00
DAV:   9    -0.108341441203E+04    0.26677E-03   -0.16732E-03 12320   0.628E-01    0.134E+00
DAV:  10    -0.108341440344E+04    0.85911E-05   -0.10821E-03 11544   0.923E-01    0.699E-02
DAV:  11    -0.108341457601E+04   -0.17257E-03   -0.94363E-04 11864   0.571E-01    0.455E-01
DAV:  12    -0.108341459785E+04   -0.21839E-04   -0.50696E-04 10384   0.267E-01    0.411E-01
DAV:  13    -0.108341459829E+04   -0.43779E-06   -0.52335E-05  7984   0.431E-02    0.395E-01
DAV:  14    -0.108341460060E+04   -0.23152E-05   -0.46905E-06  5528   0.104E-01
   1 F= -.10834146E+04 E0= -.10834146E+04  d E =-.114136E-28
```

```
  FREE ENERGIE OF THE ION-ELECTRON SYSTEM (eV)
  ---------------------------------------------------
  free  energy   TOTEN  =     -1083.41460060 eV

  energy  without entropy=    -1083.41460060  energy(sigma->0) =    -1083.41460060
 POSITION                                       TOTAL-FORCE (eV/Angst)
 -----------------------------------------------------------------------------------
     -1.45173      1.45173     -8.00141        -0.052347      0.040799     -0.106485
     -1.45173      1.45173     -4.80084         0.007198     -0.005862      0.016837
      8.04278      6.19899     -1.60028         0.011286     -0.003189      0.001044
      3.29552      6.19899     -8.00141         0.006767     -0.006347     -0.005756
      3.29552     10.94625     -4.80084         0.004674     -0.003670      0.001393
      3.29552     10.94625     -1.60028         0.002392     -0.002308      0.009388
      3.29552     10.94625      1.60028         0.012275     -0.022571     -0.082389
     -1.45173      6.19899     -4.80084         0.003674     -0.003264      0.003837
     -1.45173      6.19899     -1.60028         0.004752     -0.006886      0.002777
      8.04278     10.94625      1.60028         0.004945     -0.003870     -0.004355
     -1.45173      6.19899     -8.00141        -0.000098      0.003985     -0.001919
      3.29552      6.19899     -4.80084         0.002723     -0.006085      0.004538
      3.29552      6.19899     -1.60028        -0.002118     -0.000982     -0.003387
     -3.29552      3.29552     -8.00141         0.002311     -0.012234     -0.078570
      6.19899      8.04278     -4.80084        -0.003731      0.004459      0.009275
      6.19899      8.04278     -1.60028        -0.001944      0.003860      0.000760
      6.19899      8.04278      1.60028        -0.002128      0.003917     -0.003951
      1.45173      3.29552     -8.00141         0.004110      0.004861      0.001975
      1.45173      3.29552     -4.80084         0.000881      0.001167      0.016555
      1.45173      3.29552     -1.60028        -0.066803      0.058035     -0.121673
     -3.29552      8.04278     -4.80084        -0.008767      0.006627     -0.004139
      6.19899     12.79004     -1.60028        -0.004825      0.001676      0.004057
      6.19899     12.79004      1.60028         0.000581      0.001803     -0.006568
      1.45173      8.04278      1.60028        -0.006558      0.011639     -0.002246
      1.45173      8.04278     -4.80084        -0.001503     -0.000070      0.001661
      1.45173      8.04278     -1.60028        -0.003151      0.003705      0.003333
      3.82536      3.82536     -0.00000        -0.042778     -0.034098     -0.035659
     -0.92189      3.82536     -6.40113         0.007809      0.009876      0.014340
     -0.92189      3.82536     -3.20056         0.008489     -0.002873      0.013548
      8.57262      8.57262     -0.00000         0.002428     -0.006306     -0.016470
      3.82536     13.31988     -6.40113         0.004819      0.004594     -0.001331
      3.82536      3.82536     -6.40113        -0.006448     -0.006925      0.002173
      3.82536      3.82536     -3.20056        -0.018583     -0.015896      0.006204
     -0.92189      8.57262     -6.40113        -0.005149     -0.007626     -0.016575
     -0.92189      8.57262     -3.20056        -0.003555     -0.015083      0.010928
     -0.92189      8.57262     -0.00000         0.000649     -0.000469      0.002690
      3.82536      8.57262      0.00000        -0.003968      0.004110      0.004166
      3.82536      8.57262     -6.40113        -0.010535     -0.003875      0.003863
      3.82536      8.57262     -3.20056        -0.003383     -0.002402      0.003385
      0.92189      0.92189     -0.00000        -0.036469     -0.027884     -0.034349
      5.66915      5.66915     -6.40113        -0.011651     -0.008387      0.006019
      5.66915      5.66915     -3.20056         0.000410     -0.000096      0.002467
      5.66915      5.66915     -0.00000         0.011444      0.010990     -0.000818
      0.92189     10.41641     -6.40113         0.008979      0.000416     -0.016466
      0.92189     10.41641     -3.20056         0.014911      0.004673      0.013290
      0.92189     10.41641     -0.00000         0.015224      0.017881      0.015497
     -3.82536      5.66915     -6.40113         0.003535      0.010634      0.003684
      5.66915     10.41641     -3.20056         0.002984      0.003622      0.003823
      5.66915     10.41641     -0.00000        -0.003293      0.003275      0.004288
      0.92189      5.66915     -0.00000         0.001818     -0.001393     -0.016163
      0.92189      5.66915     -6.40113         0.008272      0.006245      0.001820
      0.92189      5.66915     -3.20056         0.003343     -0.008985      0.011459
      0.00000      4.74726      1.60028         0.025566     -0.022335      0.017557
      4.74726      9.49451     -4.80084         0.003636     -0.002882     -0.006150
      4.74726      9.49451     -1.60028         0.000106     -0.001826     -0.006413
      4.74726      9.49451      1.60028         0.026440     -0.020435      0.016355
      0.00000      4.74726     -8.00141        -0.024669     -0.029760     -0.005762
     -0.00000      4.74726     -4.80084        -0.008970      0.000322     -0.022845
     -0.00000      4.74726     -1.60028        -0.046330      0.048376     -0.001900
      4.74726      4.74726     -8.00141         0.003215      0.000197      0.023609
      4.74726      4.74726     -4.80084         0.008410      0.008796     -0.016144
      4.74726      4.74726     -1.60028         0.005697     -0.001154      0.025200
      0.00000      9.49451      1.60028        -0.021855     -0.028851     -0.006767
      0.00000      9.49451     -4.80084        -0.045281      0.048787     -0.001181
      0.00000      9.49451     -1.60028        -0.012055      0.000890     -0.019503
      2.36476      2.37363     -0.01793         0.200541      0.022560      0.600741
     -2.37363      2.37363     -6.40113         0.019703     -0.008148     -0.110527
      7.12089      7.12089     -3.20056        -0.008870     -0.001921     -0.013687
      7.12089      7.12089      0.00000        -0.009794     -0.002569      0.005189
      2.37363     11.86814     -6.40113        -0.010728     -0.005052      0.005143
      2.37363     11.86814     -3.20056        -0.005722     -0.002873     -0.013525
      2.37363      2.37363     -3.20056         0.018471     -0.009919     -0.112686
     -2.37363      7.12089     -6.40113         0.003313     -0.008188      0.003690
     -2.37363      7.12089     -3.20056         0.005827      0.006909     -0.004946
      7.12089     11.86814      0.00000         0.001150      0.001444      0.002112
      2.37363      7.12089     -0.00000         0.004743     -0.006851      0.001279
      2.37363      7.12089     -6.40113         0.000155      0.003611      0.003775
      2.37363      7.12089     -3.20056         0.003404      0.007662     -0.004418
 -----------------------------------------------------------------------------------
    total drift:                                0.001362      0.000630      0.000400
```

## Frequencies at the wave vectors that the supercell holds, in THz

(0.231, 0.308, 0.385): 2.91 3.89 5.13 5.67 6.64 7.05 7.26 7.55 9.23 9.76 15.09 15.39 15.76 16.49 17.98 18.65 21.98 22.43

(0.308, 0.077, −0.154): 3.14 3.46 5.85 5.98 6.50 7.31 7.70 7.87 8.36 9.85 15.91 16.04 16.24 17.25 18.08 20.04 20.36 22.30

(−0.077, 0.231, −0.462): 3.20 3.65 4.05 4.48 5.92 6.01 7.46 7.68 10.42 10.57 14.15 14.26 15.68 15.95 18.26 18.35 22.69 22.85

(0.385, −0.154, 0.308): 3.47 4.11 4.84 5.78 6.89 7.48 7.92 8.65 8.95 9.34 14.97 15.86 16.58 16.80 18.42 19.50 21.19 21.92

(−0.462, 0.385, 0.231): 3.48 3.73 5.05 5.67 7.25 7.46 7.78 8.09 9.35 9.71 14.73 15.63 16.86 16.93 18.22 19.06 21.54 21.69

(0.154, −0.462, −0.077): 3.80 4.16 4.86 5.01 6.18 6.36 7.09 7.23 9.83 10.07 14.65 14.68 15.56 15.82 18.60 18.82 22.54 22.68
